# Powder patterns and thermal motion: Mg3TeI10, polymorph S3

DFT here is VASP in r²SCAN+rVV10.

The nominal charges in Mg3TeI10 are Mg +2, Te +4 and I -1.

Conventional cell of polymorph S3 at 300 K, from DFT's static cell and the learned potential's expansion by zero-point and thermal motion together
| Space group | a (Å) | b | c | α (°) | β | γ |
| --- | --- | --- | --- | --- | --- | --- |
| P-1 | 7.277 | 11.125 | 14.487 | 93.2 | 104.3 | 109.1 |

Its highest X-ray peaks from 2θ = 3.1° to 70°, simulated for a wavelength of 1.5406 Å and lines 0.12° wide, each given by the reflection that adds the most at its top, and how far the learned potential's own cell would shift that
| h k l | d (Å) | 2θ (°) | Peak's height (highest = 100) | Shift in 2θ (°) |
| --- | --- | --- | --- | --- |
| 1 2 −1 | 3.641 | 24.43 | 15 | 0.20 |
| 0 0 4 | 3.471 | 25.65 | 26 | 0.28 |
| 1 −3 2 | 3.227 | 27.62 | 100 | 0.28 |
| 1 −3 4 | 2.515 | 35.68 | 20 | 0.41 |
| 3 1 −2 | 2.101 | 43.01 | 29 | 0.37 |
| −1 3 6 | 1.951 | 46.51 | 15 | 0.42 |

Mean square displacements in S3 at 300 K, in the learned potential (Å²)
| Mg | Te | I |
| --- | --- | --- |
| 0.0218 | 0.0198 | 0.0221 |

Limits and warnings
Texture, absorption, anomalous scattering and diffuse scattering are left out.
In S3 41% of the rms force at 600 K isn't harmonic, so its values at that temperature and above are rough.
No separate long-range electric term is added to the phonons, so the splitting of longitudinal from transverse optical modes is missing at Γ and rough near it.
